# More states and competing phases in DFT: Lu6GeAu

DFT here is VASP in r²SCAN+rVV10.

Lu3Ge, as DFT relaxed it:
Cmcm; a 3.988, b 11.609, c 8.771, α 90.0, β 90.0, γ 90.0
Lu 4c 0.500 0.436 0.250
Lu 8f 0.500 0.140 0.058
Ge 4c 0.000 0.248 0.250
Lu has 14 neighbours at 2.90–3.99 Å; Ge has 8 neighbours at 2.90–3.00 Å.

The relaxation of Lu3Ge on the coarser k-mesh, printed by the script:
step   energy/eV  volume/Å³  force/(eV/Å)  pressure/GPa  cycles
   1  -254.92551    202.576        0.1026        -0.069      26
   2  -254.90576    198.551        0.0964         1.317      17
   3    -254.932    202.946         0.024        -0.127      17
   4  -254.93347    203.023        0.0047        -0.178      16

VASP's OSZICAR for Lu3Ge, on the final 9×6×4 k-mesh:
       N       E                     dE             d eps       ncg     rms          rms(c)
DAV:   1    -0.254965885769E+03   -0.25497E+03   -0.32229E+00 20696   0.145E+01    0.138E+00
DAV:   2    -0.254934376549E+03    0.31509E-01   -0.41562E-01 21584   0.754E+00    0.612E-01
DAV:   3    -0.254944466068E+03   -0.10090E-01   -0.10331E-01 25128   0.384E+00    0.655E-01
DAV:   4    -0.254950802289E+03   -0.63362E-02   -0.51374E-02 22584   0.158E+00    0.649E-01
DAV:   5    -0.254951694165E+03   -0.89188E-03   -0.82021E-03 24784   0.684E-01    0.644E-01
DAV:   6    -0.254951741610E+03   -0.47444E-04   -0.19568E-03 20856   0.563E-01    0.602E-01
DAV:   7    -0.255004415638E+03   -0.52674E-01   -0.20004E-01 21416   0.611E+00    0.178E+00
DAV:   8    -0.254962895792E+03    0.41520E-01   -0.91949E-02 20040   0.314E+00    0.589E-01
DAV:   9    -0.254959951127E+03    0.29447E-02   -0.12029E-02 22264   0.832E-01    0.337E-01
DAV:  10    -0.254960259857E+03   -0.30873E-03   -0.20038E-03 22580   0.194E-01    0.324E-01
DAV:  11    -0.254958684429E+03    0.15754E-02   -0.19265E-03 21808   0.447E-01    0.154E-01
DAV:  12    -0.254958137321E+03    0.54711E-03   -0.17366E-03 24122   0.327E-01    0.303E-02
DAV:  13    -0.254958394994E+03   -0.25767E-03   -0.40259E-04 20194   0.155E-01    0.759E-02
DAV:  14    -0.254958341345E+03    0.53649E-04   -0.82860E-05 19732   0.832E-02    0.592E-02
DAV:  15    -0.254958241339E+03    0.10001E-03   -0.10334E-04 16012   0.109E-01    0.237E-02
DAV:  16    -0.254958209171E+03    0.32168E-04   -0.99929E-05 21656   0.564E-02    0.167E-02
DAV:  17    -0.254958216911E+03   -0.77408E-05   -0.28110E-05 17712   0.258E-02    0.166E-02
DAV:  18    -0.254958212410E+03    0.45014E-05   -0.13407E-06  9780   0.148E-02    0.162E-02
DAV:  19    -0.254958222607E+03   -0.10197E-04   -0.46324E-07  9360   0.393E-02    0.147E-02
DAV:  20    -0.254958226567E+03   -0.39601E-05   -0.97555E-07  9330   0.672E-02    0.122E-02
DAV:  21    -0.254958227723E+03   -0.11557E-05   -0.35025E-06 10688   0.958E-03
   1 F= -.25495823E+03 E0= -.25494584E+03  d E =-.247825E-01

Lu3Au, as DFT relaxed it:
Pnma; a 6.696, b 9.355, c 6.506, α 90.0, β 90.0, γ 90.0
Lu 8d 0.797 0.553 0.296
Lu 4c 0.013 0.250 0.107
Au 4c 0.928 0.250 0.528
Lu has 12 or 13 neighbours at 2.80–3.93 Å; Au has 8 neighbours at 2.80–3.33 Å.

The relaxation of Lu3Au on the coarser k-mesh, printed by the script:
step   energy/eV  volume/Å³  force/(eV/Å)  pressure/GPa  cycles
   1  -653.22401    411.428        0.0872        -1.341      20
   2  -653.20082    403.253        0.0956         0.908      25
   3  -653.26064    408.701        0.0628         0.248      22
   4  -653.27264    410.525        0.0674        -0.121      21
   5   -653.2723    412.778        0.0157         0.029      32
   6  -653.12031    424.442        0.1736        -2.899      23
   7  -653.25611    415.685        0.0364        -1.468      21
   8  -653.26506    414.395        0.0208        -1.003      20
   9   -653.2683    413.768        0.0159        -1.259      22
  10   -653.1559    402.522        0.3113         1.436      23
  11  -653.30127    410.525         0.088         -0.12      19
  12  -653.29088    402.367        0.0744         1.057      23
  13  -653.31454    407.985        0.0227        -0.182      19
  14  -653.31729    407.176        0.0865        -7.523      37
  15  -653.19793     397.07        0.2511          1.35      19
  16  -653.26965    399.512        0.1366          1.08      17
  17  -653.30757    403.514         0.037         0.487      19
  18  -653.30955    404.181        0.0374         0.276      34
  19  -653.31265    405.136        0.0306         0.272      22
  20   -653.2807    414.445        0.1159        -1.461      20
  21  -653.31525    407.308        0.0258         0.071      20
  22  -653.31324    409.396        0.0281        -0.443      21
  23  -653.31502    408.276        0.0189        -0.261      19
  24  -653.31551    408.011        0.0734         -1.83      27
  25  -653.14309     392.17        0.3439         2.817      23
  26  -653.29768    402.042        0.0769         0.825      20
  27  -653.30905    404.054        0.0345         0.324      19
  28  -653.31447    405.844        0.0152        -0.551      24
  29   -653.3131    404.955        0.0163        -0.354      16
  30   -653.3075    403.566        0.0172         0.475      15
  31   -653.3114    404.519         0.019         0.345      22
  32  -653.31271    404.787        0.0153         -0.04      18
  33  -653.31003    404.549        0.0245          0.26      19
  34   -653.3121    404.771         0.006         0.277      17
  35  -653.31257    404.888          0.02        -0.853      29
  36  -653.31278    404.912        0.0163         0.265      21
  37  -653.30886    405.467        0.0625        -1.074      19
  38  -653.31351    404.976        0.0348         0.775      26
  39  -653.23133    407.108        0.1491        -0.549      17
  40  -653.30631    405.703        0.0597        -4.904      38
  41  -653.31054    405.177        0.0629         3.233      23
  42   -653.2019    406.676        0.1428        -1.129      20
  43  -653.29665    405.653        0.0469         0.361      40
  44   -653.3048      405.5        0.0428        -0.035      17
  45  -653.26393    404.092        0.0902        -0.919      32
  46  -653.31293    405.001        0.0082         0.232      19
  47   -653.3133    405.056        0.0162         0.433      18
  48  -653.31304    405.046        0.0072         0.067      18
  49  -653.31341    405.048        0.0148        -0.443      43
  50  -653.31557    407.176        0.0044        -0.142      18
  51  -653.28254    399.086        0.0197         1.259      21
  52  -653.31563    407.366        0.0039        -0.003      30
  53  -653.21978    416.935        0.1702        -1.374      19
  54  -653.31587    407.887        0.0159        -0.422      21
  55  -653.31557    407.649        0.0052        -1.025      39
  56   -653.3156    407.405         0.006        -0.224      21
  57  -653.31556    407.415        0.0056         0.064      28
  58  -653.31524    407.524        0.0157        -0.159      22

VASP's OSZICAR for Lu3Au, on the final 5×5×4 k-mesh:
       N       E                     dE             d eps       ncg     rms          rms(c)
DAV:   1    -0.653240506335E+03   -0.65324E+03   -0.55677E+00 13980   0.246E+01    0.666E+00
DAV:   2    -0.653213440092E+03    0.27066E-01   -0.92656E-01 16995   0.179E+01    0.346E+00
DAV:   3    -0.653287327802E+03   -0.73888E-01   -0.72370E-01 17805   0.914E+00    0.106E+00
DAV:   4    -0.653313797926E+03   -0.26470E-01   -0.30884E-01 16185   0.766E+00    0.649E-01
DAV:   5    -0.653324419349E+03   -0.10621E-01   -0.10760E-01 16110   0.525E+00    0.517E-01
DAV:   6    -0.653331336294E+03   -0.69169E-02   -0.69499E-02 15210   0.277E+00    0.130E-01
DAV:   7    -0.653335001880E+03   -0.36656E-02   -0.39234E-02 16995   0.125E+00    0.118E-01
DAV:   8    -0.653334844182E+03    0.15770E-03   -0.70398E-03 16050   0.126E+00    0.773E-02
DAV:   9    -0.653336954970E+03   -0.21108E-02   -0.12601E-02 17850   0.409E-01    0.535E-02
DAV:  10    -0.653337229711E+03   -0.27474E-03   -0.24580E-03 18135   0.197E-01    0.501E-02
DAV:  11    -0.653337277904E+03   -0.48192E-04   -0.29570E-04 17265   0.552E-02    0.361E-02
DAV:  12    -0.653337429113E+03   -0.15121E-03   -0.18020E-05  9405   0.102E-01    0.185E-02
DAV:  13    -0.653337403041E+03    0.26072E-04   -0.50371E-06  7110   0.805E-02    0.760E-03
DAV:  14    -0.653337414690E+03   -0.11649E-04   -0.98519E-06  8145   0.385E-02    0.745E-03
DAV:  15    -0.653337415657E+03   -0.96706E-06   -0.17371E-05 10320   0.180E-02
   1 F= -.65333742E+03 E0= -.65331860E+03  d E =-.376400E-01
